# Phonons of BiCl3 in DFT: DyZnBi2Cl11

Calculated with VASP (r²SCAN+rVV10) and phonopy.

## The displacements

| Run | Atom | Displacement (Å) | Energy above the undisplaced cell (meV) | Restoring force over displacement (eV/Å²) | Electronic steps |
| --- | --- | --- | --- | --- | --- |
| 1 | Cl 1 | 0.0000 0.0000 −0.0200 | 0.88 | 2.468 | 9 |
| 2 | Cl 1 | −0.0114 −0.0134 −0.0095 | 0.50 | 2.416 | 9 |
| 3 | Cl 1 | −0.0114 0.0134 0.0095 | 1.19 | 6.753 | 9 |
| 4 | Cl 17 | −0.0114 −0.0134 −0.0095 | 0.27 | 2.375 | 9 |
| 5 | Cl 17 | 0.0000 0.0000 −0.0200 | 0.89 | 7.309 | 9 |
| 6 | Bi 49 | −0.0114 −0.0134 −0.0095 | 1.61 | 7.629 | 9 |
| 7 | Bi 49 | 0.0000 0.0000 −0.0200 | 1.95 | 8.952 | 9 |
| 8 | Cl 1 | 0.0000 0.0000 0.0200 | 0.12 | 2.475 | 9 |
| 9 | Cl 1 | 0.0114 0.0134 0.0095 | 0.48 | 2.393 | 9 |
| 10 | Cl 1 | 0.0114 −0.0134 −0.0095 | 1.62 | 7.246 | 9 |
| 11 | Cl 17 | 0.0114 0.0134 0.0095 | 0.68 | 2.315 | 9 |
| 12 | Cl 17 | 0.0000 0.0000 0.0200 | 2.14 | 7.825 | 9 |
| 13 | Bi 49 | 0.0114 0.0134 0.0095 | 1.40 | 7.324 | 9 |
| 14 | Bi 49 | 0.0000 0.0000 0.0200 | 1.54 | 8.440 | 9 |

## The run that the report quotes

```
DAV:   3    -0.127831376805E+04   -0.63517E-03   -0.10485E-01  1192   0.981E-01    0.636E-01
DAV:   4    -0.127831340275E+04    0.36529E-03   -0.12788E-02  1112   0.344E-01    0.305E-01
DAV:   5    -0.127831359821E+04   -0.19546E-03   -0.21739E-03  1120   0.950E-02    0.860E-02
DAV:   6    -0.127831365167E+04   -0.53454E-04   -0.20003E-04  1064   0.510E-02    0.553E-02
DAV:   7    -0.127831366190E+04   -0.10237E-04   -0.49537E-05   944   0.177E-02    0.890E-03
DAV:   8    -0.127831366663E+04   -0.47233E-05   -0.33780E-06   464   0.766E-03    0.355E-03
DAV:   9    -0.127831366798E+04   -0.13523E-05   -0.17149E-06   400   0.736E-03
   1 F= -.12783137E+04 E0= -.12783137E+04  d E =-.573132-148
```

```
  FREE ENERGIE OF THE ION-ELECTRON SYSTEM (eV)
  ---------------------------------------------------
  free  energy   TOTEN  =     -1278.31366798 eV

  energy  without entropy=    -1278.31366798  energy(sigma->0) =    -1278.31366798
 POSITION                                       TOTAL-FORCE (eV/Angst)
 -----------------------------------------------------------------------------------
     -5.07546     -4.97131     -5.35386         0.007608     -0.013350      0.003573
     -5.07546     -4.97131    -11.60944        -0.010482     -0.005971      0.022542
     -5.07546      3.87563      0.90172        -0.008349     -0.006092      0.018386
     -5.07546      3.87563     -5.35386        -0.009374     -0.005874      0.019771
     -2.43710     -0.54784     -0.90172         0.008550     -0.005654     -0.019116
     -2.43710     -0.54784     -7.15730         0.011103     -0.006333     -0.019889
     -9.94965     -0.54784     -0.90172         0.014710     -0.003092     -0.025332
     -9.94965     -0.54784     -7.15730         0.008076     -0.006432     -0.018113
     -8.83174      3.87563      2.22607        -0.001709     -0.005596     -0.016270
     -8.83174      3.87563     -4.02951        -0.010299     -0.006620     -0.017916
     -8.83174     -4.97131     -4.02951        -0.010337     -0.004508     -0.019626
     -8.83174     -4.97131    -10.28509        -0.004611     -0.011002     -0.017896
     -6.19337     -0.54784     -2.22607         0.008635     -0.003840      0.019193
     -6.19337     -0.54784     -8.48165         0.010347     -0.009633      0.021146
    -13.70593     -0.54784     -2.22607         0.012317     -0.001528      0.019714
    -13.70593     -0.54784     -8.48165         0.007967     -0.007790      0.019413
     -7.16787     -2.21174     -5.39937         0.005330      0.001709     -0.029711
     -7.16787     -2.21174    -11.65495         0.006708     -0.000880     -0.031763
     -7.16787      6.63521      0.85621         0.006708      0.000880     -0.031763
     -7.16787      6.63521     -5.39937         0.005330     -0.001709     -0.029711
     -7.85724      2.21174     -7.11179        -0.007429     -0.000000      0.034506
     -7.85724      2.21174     -0.85621        -0.003604      0.000000      0.030706
     -7.85724     -6.63521    -13.36737        -0.007932     -0.000000      0.034490
     -7.85724     -6.63521     -7.11179        -0.004301      0.000000      0.027161
     -3.41159     -2.21174     -3.98400         0.007036      0.001442      0.030125
     -3.41159     -2.21174    -10.23958         0.006415     -0.000240      0.031758
    -10.92415     -2.21174     -3.98400         0.006415      0.000240      0.031758
    -10.92415     -2.21174    -10.23958         0.007036     -0.001442      0.030125
    -11.61351      2.21174     -8.52716        -0.004066      0.000000     -0.021813
    -11.61351      2.21174     -2.27158        -0.042825      0.000000     -0.159177
     -4.10096      2.21174     -8.52716        -0.003875      0.000000     -0.028272
     -4.10096      2.21174     -2.27158        -0.007521      0.000000     -0.032312
     -6.19337     -3.87563    -14.73723         0.007967      0.007790      0.019413
     -6.19337     -3.87563     -8.48165         0.012317      0.001528      0.019714
     -6.19337      4.97131     -8.48165         0.010347      0.009633      0.021146
     -6.19337      4.97131     -2.22607         0.008635      0.003840      0.019193
     -8.83174      0.54784    -10.28509        -0.001709      0.005596     -0.016270
     -8.83174      0.54784     -4.02951        -0.010299      0.006620     -0.017916
     -1.31918      0.54784    -10.28509        -0.010337      0.004508     -0.019626
     -1.31918      0.54784     -4.02951        -0.004611      0.011002     -0.017896
     -9.94965      4.97131     -7.15730         0.008076      0.006432     -0.018113
     -9.94965      4.97131     -0.90172         0.014710      0.003092     -0.025332
     -9.94965     -3.87563    -13.41287         0.011103      0.006333     -0.019889
     -9.94965     -3.87563     -7.15730         0.008550      0.005654     -0.019116
    -12.58801      0.54784    -11.60944         0.007608      0.013350      0.003573
    -12.58801      0.54784     -5.35386        -0.010482      0.005971      0.022542
     -5.07546      0.54784    -11.60944        -0.008349      0.006092      0.018386
     -5.07546      0.54784     -5.35386        -0.009374      0.005874      0.019771
    -10.74403      2.21174      0.07702         0.016534      0.000000      0.187711
    -10.74403      2.21174     -6.15856         0.002578      0.000000     -0.009388
     -3.23148      2.21174      0.09702         0.001654      0.000000      0.011513
     -3.23148      2.21174     -6.15856         0.002046      0.000000      0.005675
     -4.28107     -2.21174    -12.60818        -0.001344     -0.000019     -0.010283
     -4.28107     -2.21174     -6.35260        -0.014987     -0.003702      0.000596
    -11.79363     -2.21174    -12.60818        -0.014987      0.003702      0.000596
    -11.79363     -2.21174     -6.35260        -0.001344      0.000019     -0.010283
     -6.98776     -6.63521    -15.73597         0.012941      0.000000     -0.016114
     -6.98776     -6.63521     -9.48039        -0.028081      0.000000     -0.016440
     -6.98776      2.21174     -9.48039        -0.013889      0.000000     -0.016067
     -6.98776      2.21174     -3.22481         0.010736      0.000000     -0.016553
     -8.03735      6.63521      3.22481        -0.006048     -0.012818      0.006017
     -8.03735      6.63521     -3.03077         0.001252      0.006206      0.005868
     -8.03735     -2.21174     -3.03077         0.001252     -0.006206      0.005868
     -8.03735     -2.21174     -9.28635        -0.006048      0.012818      0.006017
 -----------------------------------------------------------------------------------
    total drift:                                0.000264     -0.000000     -0.000830
```

## Frequencies at the wave vectors that the supercell holds, in THz

(0.500, 0.500, 0.000): 0.66 0.66 0.86 0.86 1.18 1.18 1.86 1.86 2.01 2.01 2.02 2.02 2.25 2.25 2.70 2.70 2.82 2.82 2.85 2.85 3.39 3.39 3.41 3.41 3.93 3.93 4.08 4.08 4.34 4.34 4.75 4.75 4.79 4.79 6.08 6.08 6.47 6.47 6.89 6.89 7.27 7.27 7.53 7.53 8.53 8.53 9.03 9.03

(0.000, 0.500, 0.500): 0.90 0.90 0.90 0.90 1.37 1.37 1.37 1.37 1.85 1.85 1.85 1.85 2.60 2.60 2.60 2.60 2.96 2.96 2.96 2.96 3.68 3.68 3.68 3.68 3.93 3.93 3.93 3.93 4.35 4.35 4.35 4.35 5.74 5.74 5.74 5.74 7.02 7.02 7.02 7.02 7.41 7.41 7.41 7.41 8.66 8.66 8.66 8.66

(0.500, 0.000, 0.500): 0.91 0.91 0.98 0.98 1.56 1.56 1.66 1.66 1.77 1.77 1.95 1.95 2.66 2.66 2.76 2.76 2.77 2.77 2.95 2.95 3.69 3.69 3.74 3.74 3.84 3.84 3.92 3.92 4.07 4.07 4.21 4.21 5.54 5.54 5.73 5.73 6.77 6.77 7.28 7.28 7.31 7.31 7.88 7.88 8.09 8.09 9.06 9.06
